# Excerpts of the magnetic runs: Dy5Al2N3F12 (part 2 of 3)

These runs are our DFT code's, and start from VASP's structure. Unless another functional is named they are based on r²SCAN, with a Hubbard U where the polymorph has one.

The nominal charges in Dy5Al2N3F12 are Dy +3, Al +3, N -3 and F -1.

Starting structure, polymorph S4, as r²SCAN+rVV10 relaxed it
atoms  volume (Å³ an atom)
44     13.108

Our DFT code, linear response in r²SCAN+U, polymorph S4, in a first state, with U in = Dy 4.0 eV, cell repeated 2×1×1
Crystal: 88 atoms, lattice volume = 1153.533 Å³
The response gave no U.

Mean energy of the shell's filled levels (eV), polymorph S4, and the U at which r²SCAN+U meets HSE06: U in + (HSE06 − at U in) / (at U in + 1 − at U in)
element  measured from                      HSE06  at U in  at U in + 1  U (eV)
Dy       the mean of the filled F p levels  0.449  -0.24    -0.802       2.77

Our DFT code, linear response in r²SCAN+U, polymorph S4, in the lowest state of the search below, with U in = Dy 2.77 eV, cell repeated 2×1×1
Crystal: 88 atoms, lattice volume = 1153.533 Å³
The response gave no U.

Mean energy of the shell's filled levels (eV), polymorph S4, and the U at which r²SCAN+U meets HSE06: U in + (HSE06 − at U in) / (at U in + 1 − at U in)
element  measured from                      HSE06  at U in  at U in + 1  U (eV)
Dy       the mean of the filled F p levels  0.446  0.465    -0.11        2.8

U by element, polymorph S4. The U used comes from the state before the last search, as the mean over that element's sites, and the last column is how far it moves when recalculated in that search's lowest state
element  U used (eV)  from              change (eV)
Dy       2.77         matched to HSE06  0.03

Occupation-matrix control in r²SCAN+U, polymorph S4, Dy with 9 electrons: 37 of 37 starts converged (its two orbital bases give 37 distinct high-spin fillings), and the lowest 10 are listed.
  
start                                                                above lowest (eV an ion)  gap (eV)  moments (μB)
↑ z3 xz2 yz2 z(x2-y2) xyz x(x2-3y2) y(3x2-y2), ↓ z(x2-y2) x(x2-3y2)  0.0000                    1.36      Dy |m| 4.91 to 4.93
↑ x3 y3 z3 x(y2-z2) y(z2-x2) z(x2-y2) xyz, ↓ x(y2-z2) xyz            0.0004                    1.37      Dy |m| 4.90 to 4.93
↑ x3 y3 z3 x(y2-z2) y(z2-x2) z(x2-y2) xyz, ↓ z3 xyz                  0.0007                    1.35      Dy |m| 4.91 to 4.93
↑ z3 xz2 yz2 z(x2-y2) xyz x(x2-3y2) y(3x2-y2), ↓ yz2 x(x2-3y2)       0.0013                    1.35      Dy |m| 4.91 to 4.93
↑ z3 xz2 yz2 z(x2-y2) xyz x(x2-3y2) y(3x2-y2), ↓ z(x2-y2) y(3x2-y2)  0.0015                    1.35      Dy |m| 4.91 to 4.93
↑ z3 xz2 yz2 z(x2-y2) xyz x(x2-3y2) y(3x2-y2), ↓ xyz y(3x2-y2)       0.0020                    1.33      Dy |m| 4.91 to 4.93
↑ x3 y3 z3 x(y2-z2) y(z2-x2) z(x2-y2) xyz, ↓ y3 x(y2-z2)             0.0022                    1.35      Dy |m| 4.90 to 4.93
↑ x3 y3 z3 x(y2-z2) y(z2-x2) z(x2-y2) xyz, ↓ y(z2-x2) z(x2-y2)       0.0025                    1.33      Dy |m| 4.90 to 4.93
↑ x3 y3 z3 x(y2-z2) y(z2-x2) z(x2-y2) xyz, ↓ z(x2-y2) xyz            0.0026                    1.34      Dy |m| 4.91 to 4.93
↑ x3 y3 z3 x(y2-z2) y(z2-x2) z(x2-y2) xyz, ↓ x(y2-z2) y(z2-x2)       0.0027                    1.36      Dy |m| 4.91 to 4.93

The routes to the ground state at that U, polymorph S4. Each is named for its start, which the run is free to leave. The fillings tried have the nominal charge's count of electrons, or one within an electron of it. Where none of them beat the state that the search began with, an element's lowest filling is that state's
route                          E (eV)         gap (eV)  moments (μB)
lowest of all                  -130169.75454  1.358     Dy |m| 4.91 to 4.93
each element's lowest filling  -130169.75331  1.359     Dy |m| 4.91 to 4.93
Our code's search              -130165.7424   0.465     Dy |m| 1.02 to 4.93
U-ramping                      not converged            none

Unlike fillings after relaxation of the cell and atoms in r²SCAN+U+D4, polymorph S4. The spin orders are calculated on filling 1
state      atoms  volume (Å³ an atom)  space group  E (eV)         gap (eV)  moments (μB)
filling 1  44     13.306               P1           -130172.8204   1.356     Dy |m| 4.91 to 4.94
filling 2  44     13.308               P1           -130172.80897  1.298     Dy |m| 4.91 to 4.94
filling 3  44     13.302               P1           -130164.21283  0.001     Dy |m| 0.99 to 4.94

The same in HSE06+D4, polymorph S4
state      E (eV)         gap (eV)  moments (μB)
filling 1  -130000.72754  3.577     Dy |m| 4.91 to 4.94
filling 3  -129997.26147  2.212     Dy |m| 1.02 to 4.94

The primitive cell to which the supercells and wavevectors below refer, and its spins, polymorph S4
a =   5.4955   0.0108   0.0006  (Å; length 5.495)
b =   0.7433   7.7698  -0.0168  (Å; length 7.805)
c =   0.2804   2.0680  13.7096  (Å; length 13.868)
element  fractional position   moment (μB)
Dy       0.0338 0.0068 0.1263  +4.94
Dy       0.5379 0.0712 0.9129  +4.92
Dy       0.9113 0.9529 0.4080  +4.91
Dy       0.4141 0.7269 0.5825  +4.92
Dy       0.9125 0.4479 0.4617  +4.92
Dy       0.4464 0.1580 0.6030  +4.92
Dy       0.2959 0.6869 0.8337  +4.92
Dy       0.7955 0.5960 0.1975  +4.93
Dy       0.8613 0.4190 0.7589  +4.93
Dy       0.3476 0.2967 0.2803  +4.93


The order that is called the lowest from here on, polymorph S4
uduuuddduu in 100/010/001

Heisenberg fit, E = −Σ J s·s′ over pairs of unit spins within 7.0 Å, polymorph S4: 38 orders, rms energy 0.384 meV, rms miss of an order that is left out 0.181 meV
pair   distance (Å)  pairs a cell  J (meV)         error (meV)
Dy–Dy  3.44–3.61     5             -0.084          0.009
Dy–Dy  3.68–3.87     9             0.031           0.006
Dy–Dy  3.89–4.08     12            0.008           0.005
Dy–Dy  4.10–4.28     4             0.017           0.009
Dy–Dy  4.35–4.51     6             0.003           0.009
Dy–Dy  4.59–4.73     3             -0.026          0.011
Dy–Dy  4.83–4.89     3             -0.006          0.010
Dy–Dy  5.04–5.18     4             -0.000          0.008
Dy–Dy  5.41–5.58     12            0.003           0.003
Dy–Dy  5.63–5.78     8             not determined
Dy–Dy  5.89–6.04     10            not determined
Dy–Dy  6.09–6.27     7             not determined
Dy–Dy  6.30–6.49     12            not determined
Dy–Dy  6.52–6.71     13            not determined
Dy–Dy  6.76–6.92     8             not determined
Dy–Dy  6.99–6.99     1             not determined




No Monte Carlo for polymorph S4, as the fit doesn't determine the couplings: it misses an order that is left out by over two fifths of the rms energy
range of the orders' energies, a spin, over k_B (K): 1.72

The lowest order after its own relaxation in r²SCAN+U+D4, polymorph S4
state         atoms  volume (Å³ an atom)  space group  E (eV)         gap (eV)  moments (μB)
lowest order  44     13.306               P1           -130172.82125  1.405     Dy |m| 4.91 to 4.94



Our DFT code, the run with spin–orbit coupling, polymorph S4. Fully relativistic potentials give this energy a zero of its own.
  R²SCAN+U gives a shell that isn't half full too little orbital moment, in an f shell by several times, so its orbital and total
  moments here are unreliable
Magnetization: |M| = 3.9748 μB,  M = (+3.9748, -0.0086, +0.0052) μB
E sigma→0 (E₀):  -129962.476429 eV
--- Hubbard shell moments (per corrected site; Tr N in electrons; μ in μ_B) ---
  shell 0 (Dy): Tr N=9.0296  μ_S=(+4.8621, +0.0008, +0.0013)  μ_L=(+0.7994, +0.0105, +0.0200)  μ=(+5.6615, +0.0113, +0.0213)
  shell 1 (Dy): Tr N=9.0366  μ_S=(-4.8547, -0.0003, +0.0010)  μ_L=(-0.8035, +0.0002, +0.0108)  μ=(-5.6583, -0.0001, +0.0118)
  shell 2 (Dy): Tr N=9.0106  μ_S=(+4.8714, -0.0027, +0.0004)  μ_L=(+0.6592, -0.0460, +0.0047)  μ=(+5.5306, -0.0487, +0.0051)
  shell 3 (Dy): Tr N=9.0198  μ_S=(+4.8667, +0.0018, -0.0005)  μ_L=(+0.6546, +0.0282, -0.0083)  μ=(+5.5213, +0.0300, -0.0088)
  shell 4 (Dy): Tr N=9.0308  μ_S=(-0.9678, -0.0068, +0.0020)  μ_L=(+0.0415, -0.0185, -0.0050)  μ=(-0.9263, -0.0252, -0.0030)
  (the other shells' lines are left out)

Our DFT code, high-frequency dielectric tensor by linear response in HSE06, polymorph S4, and the hybrid's share of exact exchange
  2.997    0.092   -0.009
  0.092    2.956   -0.002
 -0.009   -0.002    2.847
3 / trace = 3 / 8.800 = 0.341
Our DFT code warned that the k-mesh looks too coarse for this response.

On the structure relaxed in r2SCAN+EpsX+D4, polymorph S4 (44 atoms, P1, 13.128 Å³ an atom). The gaps are between the points of a coarse k-mesh, and so are upper limits
method and order                E (eV)         gap (eV)  net moment (μB)  moments (μB)
r2SCAN+EpsX+D4, lowest order    -130118.59981  6.677     10.0             Dy |m| 4.93 to 4.97
r2SCAN+EpsX+D4, parallel spins  -130118.58586  6.593     50.0             Dy |m| 4.93 to 4.97
HSE06+D4, lowest order          -130000.70564  3.68      10.0             Dy |m| 4.90 to 4.94

The lowest order's own cell after that relaxation, and its moments over 0.3 μB, polymorph S4
a =   5.4771   0.0187   0.0020  (Å; length 5.477)
b =   0.7520   7.7326  -0.0208  (Å; length 7.769)
c =   0.2861   2.0506  13.6384  (Å; length 13.795)
element  fractional position   moment (μB)
Dy       0.0339 0.0087 0.1267  +4.97
Dy       0.5380 0.0721 0.9133  -4.95
Dy       0.9121 0.9525 0.4082  +4.93
Dy       0.4134 0.7254 0.5824  +4.94
Dy       0.9133 0.4462 0.4626  +4.94
Dy       0.4467 0.1573 0.6029  -4.94
Dy       0.2953 0.6869 0.8340  -4.95
Dy       0.7957 0.5962 0.1973  -4.96
Dy       0.8616 0.4180 0.7592  +4.96
Dy       0.3483 0.2961 0.2818  +4.96

Starting structure, polymorph S5, as r²SCAN+rVV10 relaxed it
atoms  volume (Å³ an atom)
44     13.346

Our DFT code, linear response in r²SCAN+U, polymorph S5, in a first state, with U in = Dy 4.0 eV, cell repeated 2×1×1
Crystal: 88 atoms, lattice volume = 1174.418 Å³
The response gave no U.

Our DFT code, linear response in r²SCAN+U, polymorph S5, in the lowest state of an earlier search, with U in = Dy 4.0 eV, cell repeated 2×1×1
Crystal: 88 atoms, lattice volume = 1174.418 Å³
The response gave no U.

Mean energy of the shell's filled levels (eV), polymorph S5, and the U at which r²SCAN+U meets HSE06: U in + (HSE06 − at U in) / (at U in + 1 − at U in)
element  measured from                      HSE06  at U in  at U in + 1  U (eV)
Dy       the mean of the filled F p levels  0.515  -0.178   -0.739       2.77

Our DFT code, linear response in r²SCAN+U, polymorph S5, in the lowest state of the search below, with U in = Dy 2.77 eV, cell repeated 2×1×1
Crystal: 88 atoms, lattice volume = 1174.418 Å³
The response gave no U.

U by element, polymorph S5. The U used comes from the state before the last search, as the mean over that element's sites, and the last column is how far it moves when recalculated in that search's lowest state
element  U used (eV)  from              change (eV)
Dy       2.77         matched to HSE06  no usable value

Occupation-matrix control in r²SCAN+U, polymorph S5, Dy with 9 electrons: 35 of 37 starts converged (its two orbital bases give 37 distinct high-spin fillings), and the lowest 10 are listed. Heights are counted from the state that the search began with, which lies below them all.
  
start                                                                above lowest (eV an ion)  gap (eV)  moments (μB)
↑ z3 xz2 yz2 z(x2-y2) xyz x(x2-3y2) y(3x2-y2), ↓ yz2 xyz             0.0014                    1.49      Dy |m| 4.91 to 4.93
↑ x3 y3 z3 x(y2-z2) y(z2-x2) z(x2-y2) xyz, ↓ y3 y(z2-x2)             0.0018                    1.44      Dy |m| 4.91 to 4.93
↑ x3 y3 z3 x(y2-z2) y(z2-x2) z(x2-y2) xyz, ↓ z3 x(y2-z2)             0.0020                    1.44      Dy |m| 4.91 to 4.93
↑ z3 xz2 yz2 z(x2-y2) xyz x(x2-3y2) y(3x2-y2), ↓ xz2 yz2             0.0024                    1.46      Dy |m| 4.91 to 4.93
↑ x3 y3 z3 x(y2-z2) y(z2-x2) z(x2-y2) xyz, ↓ y3 xyz                  0.0025                    1.49      Dy |m| 4.91 to 4.93
↑ z3 xz2 yz2 z(x2-y2) xyz x(x2-3y2) y(3x2-y2), ↓ yz2 z(x2-y2)        0.0037                    1.47      Dy |m| 4.91 to 4.93
↑ z3 xz2 yz2 z(x2-y2) xyz x(x2-3y2) y(3x2-y2), ↓ z(x2-y2) y(3x2-y2)  0.0037                    1.42      Dy |m| 4.91 to 4.93
↑ x3 y3 z3 x(y2-z2) y(z2-x2) z(x2-y2) xyz, ↓ x(y2-z2) y(z2-x2)       0.0039                    1.48      Dy |m| 4.91 to 4.93
↑ x3 y3 z3 x(y2-z2) y(z2-x2) z(x2-y2) xyz, ↓ x(y2-z2) xyz            0.0042                    1.47      Dy |m| 4.91 to 4.93
↑ x3 y3 z3 x(y2-z2) y(z2-x2) z(x2-y2) xyz, ↓ z3 z(x2-y2)             0.0047                    1.43      Dy |m| 4.91 to 4.93

The routes to the ground state at that U, polymorph S5. Each is named for its start, which the run is free to leave. The fillings tried have the nominal charge's count of electrons, or one within an electron of it. Where none of them beat the state that the search began with, an element's lowest filling is that state's
route                          E (eV)         gap (eV)  moments (μB)
lowest of all                  -130169.70541  1.49      Dy |m| 4.91 to 4.93
each element's lowest filling  -130169.70541  1.49      Dy |m| 4.91 to 4.93
Our code's search              -130152.42793  0.102     Dy |m| 0.98 to 4.93
U-ramping                      not converged            none

Unlike fillings after relaxation of the cell and atoms in r²SCAN+U+D4, polymorph S5. The spin orders are calculated on filling 1
state      atoms  volume (Å³ an atom)  space group  E (eV)         gap (eV)  moments (μB)
filling 1  44     13.61                P1           -130172.71658  1.37      Dy |m| 4.91 to 4.93
filling 2  44     13.612               P1           -130172.6824   1.292     Dy |m| 4.91 to 4.93
filling 3  44     13.618               P1           -130165.78171  0.831     Dy |m| 0.99 to 4.93

The same in HSE06+D4, polymorph S5
state      E (eV)         gap (eV)  moments (μB)
filling 1  -130000.67147  3.562     Dy |m| 4.91 to 4.93
filling 2  -130000.62581  3.49      Dy |m| 4.92 to 4.93
filling 3  -129997.33775  3.258     Dy |m| 0.99 to 4.93

The primitive cell to which the supercells and wavevectors below refer, and its spins, polymorph S5
a =   5.5044  -0.0041  -0.0051  (Å; length 5.504)
b =  -0.4120   7.5252   0.0257  (Å; length 7.536)
c =  -0.2624  -2.1095  14.4510  (Å; length 14.607)
element  fractional position   moment (μB)
Dy       0.9927 0.9780 0.1174  +4.91
Dy       0.4782 0.9297 0.9182  +4.92
Dy       0.1392 0.0614 0.4269  +4.92
Dy       0.6140 0.3629 0.5869  +4.93
Dy       0.0574 0.5532 0.4510  +4.92
Dy       0.6062 0.8844 0.6168  +4.92
Dy       0.6091 0.3385 0.8357  +4.92
Dy       0.1156 0.4174 0.1906  +4.92
Dy       0.1304 0.5930 0.7446  +4.92
Dy       0.6236 0.6984 0.2778  +4.92



Heisenberg fit, E = −Σ J s·s′ over pairs of unit spins within 7.0 Å, polymorph S5: 38 orders, rms energy 0.394 meV, rms miss of an order that is left out 0.377 meV
pair   distance (Å)  pairs a cell  J (meV)         error (meV)
Dy–Dy  3.36–3.54     4             not determined
Dy–Dy  3.67–3.82     10            not determined
Dy–Dy  3.88–4.05     9             not determined
Dy–Dy  4.15–4.34     10            not determined
Dy–Dy  4.36–4.55     4             not determined
Dy–Dy  4.58–4.66     2             not determined
Dy–Dy  4.89–5.03     3             not determined
Dy–Dy  5.47–5.55     14            not determined
Dy–Dy  5.68–5.87     5             not determined
Dy–Dy  5.88–6.08     11            not determined
Dy–Dy  6.13–6.33     14            not determined
Dy–Dy  6.41–6.60     15            not determined
Dy–Dy  6.64–6.84     15            not determined
Dy–Dy  6.86–6.99     7             not determined




No Monte Carlo for polymorph S5, as the fit doesn't determine the couplings: it misses an order that is left out by over two fifths of the rms energy
range of the orders' energies, a spin, over k_B (K): 1.51

The lowest order after its own relaxation in r²SCAN+U+D4, polymorph S5
state         atoms  volume (Å³ an atom)  space group  E (eV)         gap (eV)  moments (μB)
lowest order  44     13.607               P1           -130172.71262  1.408     Dy |m| 4.91 to 4.93



Our DFT code, the run with spin–orbit coupling, polymorph S5. Fully relativistic potentials give this energy a zero of its own.
  R²SCAN+U gives a shell that isn't half full too little orbital moment, in an f shell by several times, so its orbital and total
  moments here are unreliable
Magnetization: |M| = 11.8812 μB,  M = (+11.8812, -0.0033, -0.0178) μB
E sigma→0 (E₀):  -129960.193250 eV
--- Hubbard shell moments (per corrected site; Tr N in electrons; μ in μ_B) ---
  shell 0 (Dy): Tr N=9.0387  μ_S=(+4.8538, -0.0011, +0.0002)  μ_L=(+0.7963, -0.0138, +0.0022)  μ=(+5.6500, -0.0149, +0.0025)
  shell 1 (Dy): Tr N=9.0342  μ_S=(-4.8589, +0.0010, +0.0001)  μ_L=(-0.7990, +0.0113, -0.0001)  μ=(-5.6578, +0.0122, -0.0000)
  shell 2 (Dy): Tr N=9.0139  μ_S=(+4.8700, -0.0002, +0.0001)  μ_L=(+0.7945, -0.0016, +0.0104)  μ=(+5.6645, -0.0017, +0.0105)
  shell 3 (Dy): Tr N=9.0131  μ_S=(+4.8736, +0.0006, +0.0005)  μ_L=(+0.7974, +0.0066, +0.0078)  μ=(+5.6710, +0.0072, +0.0082)
  shell 4 (Dy): Tr N=9.0186  μ_S=(+4.8686, -0.0030, +0.0025)  μ_L=(+0.7287, -0.0532, +0.0449)  μ=(+5.5973, -0.0562, +0.0475)
  (the other shells' lines are left out)

Our DFT code, high-frequency dielectric response in HSE06, polymorph S5
The run left the spins that it started with, so it sets no share of exact exchange, and the final method is HSE06+D4.

On the structure relaxed in HSE06+D4, polymorph S5 (44 atoms, P1, 13.619 Å³ an atom). The gaps are between the points of a coarse k-mesh, and so are upper limits
method and order          E (eV)         gap (eV)  net moment (μB)  moments (μB)
HSE06+D4, lowest order    -129997.42818  3.395     16.0             Dy |m| 1.00 to 4.93
HSE06+D4, parallel spins  -130000.68203  3.641     30.0             Dy |m| 4.91 to 4.93
runs in which some moments turned over or changed size, to under a third, and which so ended in another state than they started in: that relaxation; the first row; the second row
runs in which an ion fell to a lower spin than it had in that relaxation, so that their energies don't compare spin orders: the first row


Our DFT code, HSE06+D4, polymorph S5: the lowest order once more, with slower mixing and whole bands filled, since none of the final hybrid runs ended in it. It is on the structure that r²SCAN+U+D4 relaxed, at 500 eV and on a 2×2×1 k-mesh
Crystal: 44 atoms, lattice volume = 598.708 Å³
Magnetization: 20.0000 μB (215.0000 up, 195.0000 down)
Absolute magnetization: 50.2732 μB (∫|ρ↑−ρ↓|, with the PAW one-centre terms)
E sigma→0 (E₀):  -130000.667576 eV
gap on that mesh (eV): 3.602
element  moment in r²SCAN+U (μB)  in HSE06 (μB)
Dy       +4.91                    +4.92
Dy       -4.92                    -4.93
Dy       +4.92                    +4.92
Dy       +4.93                    +4.93
Dy       +4.92                    +4.91
Dy       +4.92                    +4.92
Dy       +4.92                    +4.93
Dy       -4.92                    -4.93
Dy       -4.92                    -4.92
Dy       +4.92                    +4.92
this energy is below that of the earlier row "HSE06+D4, lowest order", so that run had converged to an excited state, and isn't the hybrid's ground state

Starting structure, polymorph S6, as r²SCAN+rVV10 relaxed it
atoms  volume (Å³ an atom)
44     13.322

Our DFT code, linear response in r²SCAN+U, polymorph S6, in a first state, with U in = Dy 4.0 eV, cell repeated 2×1×1
Crystal: 88 atoms, lattice volume = 1172.360 Å³
The response gave no U.

Mean energy of the shell's filled levels (eV), polymorph S6, and the U at which r²SCAN+U meets HSE06: U in + (HSE06 − at U in) / (at U in + 1 − at U in)
element  measured from                      HSE06  at U in  at U in + 1  U (eV)
Dy       the mean of the filled F p levels  0.468  -0.225   -0.787       2.77

Our DFT code, linear response in r²SCAN+U, polymorph S6, in the lowest state of the search below, with U in = Dy 2.77 eV, cell repeated 2×1×1
Crystal: 88 atoms, lattice volume = 1172.360 Å³
The response gave no U.

U by element, polymorph S6. The U used comes from the state before the last search, as the mean over that element's sites, and the last column is how far it moves when recalculated in that search's lowest state
element  U used (eV)  from              change (eV)
Dy       2.77         matched to HSE06  no usable value

Occupation-matrix control in r²SCAN+U, polymorph S6, Dy with 9 electrons: 36 of 37 starts converged (its two orbital bases give 37 distinct high-spin fillings), and the lowest 10 are listed.
  
start                                                                above lowest (eV an ion)  gap (eV)  moments (μB)
↑ x3 y3 z3 x(y2-z2) y(z2-x2) z(x2-y2) xyz, ↓ z3 z(x2-y2)             0.0000                    1.87      Dy |m| 4.90 to 4.93
↑ x3 y3 z3 x(y2-z2) y(z2-x2) z(x2-y2) xyz, ↓ y3 x(y2-z2)             0.0003                    1.86      Dy |m| 4.90 to 4.94
↑ z3 xz2 yz2 z(x2-y2) xyz x(x2-3y2) y(3x2-y2), ↓ z(x2-y2) x(x2-3y2)  0.0005                    1.86      Dy |m| 4.90 to 4.94
↑ x3 y3 z3 x(y2-z2) y(z2-x2) z(x2-y2) xyz, ↓ y(z2-x2) xyz            0.0011                    1.85      Dy |m| 4.90 to 4.93
↑ z3 xz2 yz2 z(x2-y2) xyz x(x2-3y2) y(3x2-y2), ↓ xz2 xyz             0.0016                    1.86      Dy |m| 4.90 to 4.93
↑ x3 y3 z3 x(y2-z2) y(z2-x2) z(x2-y2) xyz, ↓ y3 z(x2-y2)             0.0018                    1.82      Dy |m| 4.90 to 4.94
↑ x3 y3 z3 x(y2-z2) y(z2-x2) z(x2-y2) xyz, ↓ x3 z3                   0.0018                    1.87      Dy |m| 4.90 to 4.93
↑ x3 y3 z3 x(y2-z2) y(z2-x2) z(x2-y2) xyz, ↓ y(z2-x2) z(x2-y2)       0.0020                    1.86      Dy |m| 4.90 to 4.94
↑ x3 y3 z3 x(y2-z2) y(z2-x2) z(x2-y2) xyz, ↓ y3 xyz                  0.0022                    1.86      Dy |m| 4.90 to 4.93
↑ x3 y3 z3 x(y2-z2) y(z2-x2) z(x2-y2) xyz, ↓ x3 y(z2-x2)             0.0037                    1.86      Dy |m| 4.90 to 4.93

The routes to the ground state at that U, polymorph S6. Each is named for its start, which the run is free to leave. The fillings tried have the nominal charge's count of electrons, or one within an electron of it. Where none of them beat the state that the search began with, an element's lowest filling is that state's
route                          E (eV)         gap (eV)  moments (μB)
lowest of all                  -130169.71713  1.867     Dy |m| 4.90 to 4.93
each element's lowest filling  -130169.71672  1.869     Dy |m| 4.90 to 4.93
Our code's search              -130165.63369  0.16      Dy |m| 1.01 to 4.94
U-ramping                      not converged            none

Unlike fillings after relaxation of the cell and atoms in r²SCAN+U+D4, polymorph S6. The spin orders are calculated on filling 1
state      atoms  volume (Å³ an atom)  space group  E (eV)         gap (eV)  moments (μB)
filling 1  44     13.589               P1           -130172.76035  1.758     Dy |m| 4.90 to 4.93
filling 2  44     13.592               P1           -130172.72659  1.745     Dy |m| 4.90 to 4.93
filling 3  44     13.611               P1           -130164.77068  0.028     Dy |m| 1.01 to 4.94

The same in HSE06+D4, polymorph S6
state      E (eV)         gap (eV)  moments (μB)
filling 1  -129998.62101  2.798     Dy |m| 2.97 to 4.94
filling 2  -130000.76689  3.96      Dy |m| 4.90 to 4.94
filling 3  -129992.06545  1.856     Dy |m| 1.00 to 4.94

The primitive cell to which the supercells and wavevectors below refer, and its spins, polymorph S6
a =   5.6086   0.0019   0.0017  (Å; length 5.609)
b =  -0.4291   7.6859   0.0131  (Å; length 7.698)
c =  -0.5878  -1.2562  13.8676  (Å; length 13.937)
element  fractional position   moment (μB)
Dy       0.9992 0.0206 0.8803  +4.93
Dy       0.5220 0.0559 0.0943  +4.93
Dy       0.9996 0.9644 0.5983  +4.92
Dy       0.5218 0.7076 0.4546  +4.91
Dy       0.0813 0.3986 0.5421  +4.91
Dy       0.0417 0.9977 0.3137  +4.91
Dy       0.7239 0.6431 0.1597  +4.92
Dy       0.1892 0.5999 0.8040  +4.93
Dy       0.1968 0.4218 0.2466  +4.93
Dy       0.6220 0.3157 0.7277  +4.93







No Monte Carlo for polymorph S6, as the fit doesn't determine the couplings: it misses an order that is left out by over two fifths of the rms energy
range of the orders' energies, a spin, over k_B (K): 1.76

The lowest order after its own relaxation in r²SCAN+U+D4, polymorph S6. A supercell has its own k-mesh, so this energy doesn't compare with the primitive cell's
state         atoms  volume (Å³ an atom)  space group  E (eV)         gap (eV)  moments (μB)
lowest order  88     13.589               P1           -260345.52501  1.809     Dy |m| 4.90 to 4.93



Our DFT code, the run with spin–orbit coupling, polymorph S6. Fully relativistic potentials give this energy a zero of its own.
  R²SCAN+U gives a shell that isn't half full too little orbital moment, in an f shell by several times, so its orbital and total
  moments here are unreliable
Magnetization: |M| = 0.0000 μB,  M = (-0.0000, +0.0000, +0.0000) μB
E sigma→0 (E₀):  -259920.505377 eV
--- Hubbard shell moments (per corrected site; Tr N in electrons; μ in μ_B) ---
  shell 0 (Dy): Tr N=9.0294  μ_S=(+4.8623, -0.0005, +0.0013)  μ_L=(+0.7976, -0.0078, +0.0208)  μ=(+5.6599, -0.0083, +0.0221)
  shell 1 (Dy): Tr N=9.0726  μ_S=(+1.0149, -0.0003, -0.0014)  μ_L=(-0.0224, -0.0397, +0.0245)  μ=(+0.9925, -0.0399, +0.0231)
  shell 2 (Dy): Tr N=9.0161  μ_S=(+4.8695, -0.0005, +0.0002)  μ_L=(+0.7884, -0.0113, +0.0017)  μ=(+5.6579, -0.0118, +0.0019)
  shell 3 (Dy): Tr N=9.0214  μ_S=(-4.8647, +0.0009, +0.0033)  μ_L=(-0.6889, +0.0133, +0.0617)  μ=(-5.5536, +0.0143, +0.0650)
  shell 4 (Dy): Tr N=9.0162  μ_S=(+4.8684, +0.0009, +0.0026)  μ_L=(+0.6607, +0.0188, +0.0469)  μ=(+5.5291, +0.0197, +0.0496)
  (the other shells' lines are left out)

Our DFT code, high-frequency dielectric tensor by linear response in HSE06, polymorph S6, and the hybrid's share of exact exchange
  2.917   -0.067    0.018
 -0.067    2.925   -0.010
  0.017   -0.009    2.793
3 / trace = 3 / 8.635 = 0.347
Our DFT code warned that the k-mesh looks too coarse for this response.

On the last structure of an unfinished relaxation in r2SCAN+EpsX+D4, polymorph S6 (88 atoms, P1, 13.589 Å³ an atom). The gaps are between the points of a coarse k-mesh, and so are upper limits
method and order                E (eV)         gap (eV)  net moment (μB)  moments (μB)
r2SCAN+EpsX+D4, lowest order    -260231.96269  6.781     -6.0             Dy |m| 1.00 to 4.97
r2SCAN+EpsX+D4, parallel spins  -260235.02689  6.725     90.0             Dy |m| 4.93 to 4.97
HSE06+D4, lowest order          -260001.59091  4.021     0.0              Dy |m| 4.91 to 4.94
runs in which some moments turned over or changed size, to under a third, and which so ended in another state than they started in: the first row; the second row
that relaxation stopped before moving the cell or any atom, so this isn't the hybrid's own structure
runs in which an ion fell to a lower spin than it had in that relaxation, so that their energies don't compare spin orders: the first row


Starting structure, polymorph S61, as r²SCAN+rVV10 relaxed it
atoms  volume (Å³ an atom)
44     13.916

Our DFT code, linear response in r²SCAN+U, polymorph S61, in a first state, with U in = Dy 4.0 eV, cell repeated 2×1×1
Crystal: 88 atoms, lattice volume = 1224.574 Å³
The response gave no U.

Mean energy of the shell's filled levels (eV), polymorph S61, and the U at which r²SCAN+U meets HSE06: U in + (HSE06 − at U in) / (at U in + 1 − at U in)
element  measured from                      HSE06  at U in  at U in + 1  U (eV)
Dy       the mean of the filled F p levels  0.509  -0.185   -0.745       2.76

Our DFT code, linear response in r²SCAN+U, polymorph S61, in the lowest state of the search below, with U in = Dy 2.76 eV, cell repeated 2×1×1
Crystal: 88 atoms, lattice volume = 1224.574 Å³
Dy (atom 34 and its equivalents): n₀ = 9.0447, χ₀ = -0.0373 eV⁻¹, χ = -0.0349 eV⁻¹, U = 1.870 eV
Dy (atom 35 and its equivalents): n₀ = 9.0408, χ₀ = -0.0340 eV⁻¹, χ = -0.0321 eV⁻¹, U = 1.718 eV
Dy (atom 36 and its equivalents): n₀ = 9.0152, χ₀ = -0.0167 eV⁻¹, χ = -0.0164 eV⁻¹, U = 0.851 eV
Dy (atom 37 and its equivalents): n₀ = 9.0192, χ₀ = -0.0170 eV⁻¹, χ = -0.0167 eV⁻¹, U = 0.866 eV
Dy (atom 38 and its equivalents): n₀ = 9.0185, χ₀ = -0.0165 eV⁻¹, χ = -0.0163 eV⁻¹, U = 0.909 eV
Dy (atom 39 and its equivalents): n₀ = 9.0151, χ₀ = -0.0167 eV⁻¹, χ = -0.0164 eV⁻¹, U = 0.870 eV
Dy (atom 40 and its equivalents): n₀ = 9.0304, χ₀ = -0.0318 eV⁻¹, χ = -0.0303 eV⁻¹, U = 1.546 eV
Dy (atom 41 and its equivalents): n₀ = 9.0357, χ₀ = -0.0290 eV⁻¹, χ = -0.0279 eV⁻¹, U = 1.388 eV
(the other sites' lines are left out, though they count in each element's mean)

Mean energy of the shell's filled levels (eV), polymorph S61, and the U at which r²SCAN+U meets HSE06: U in + (HSE06 − at U in) / (at U in + 1 − at U in)
element  measured from                      HSE06  at U in  at U in + 1  U (eV)
Dy       the mean of the filled F p levels  0.509  0.526    -0.049       2.79
